# Thermal expansion and heat capacity: KRbTlV3Cl9, polymorph F3

The nominal charges in KRbTlV3Cl9 are K +1, Rb +1, Tl +1, V +2 and Cl -1.

Thermal expansion and heat capacity of polymorph F3, from harmonic phonons in the learned potential
Polymorph F3 is an ensemble of orderings. The values are for ordering F3-1213 (P1, 60 atoms), ordering F3-448 (P1, 60 atoms) and ordering F3-88 (P1, 60 atoms), which stand for 46%, 37% and 17% of its weight at 300 K, each for itself and for any uncalculated orderings that are assigned to it. Its values are their averages with those weights, scaled to add up to one, at every temperature, and a spread is their weighted standard deviation. Each is a periodic ordering, so disorder within a crystal isn't included.
| At 300 K | Value | Error bar | The bar covers | Spread among orderings |
| --- | --- | --- | --- | --- |
| Volume expansion, first order (10⁻⁶/K) | 95.8 | ±35.9 | supercell, mesh and strain; the two theories | 2.8 |
| Grüneisen parameter, αBV/Cv | 1.36 | ±0.51 | supercell, mesh and strain; the two theories | 0.05 |
| Cp (J/(K mol of atoms)) | 24.73 | ±0.59 | supercell, mesh and strain; the expansion's bar | 0.04 |
| Vibrational entropy (J/(K mol of atoms)) | 38.44 | ±0.02 | supercell, mesh and strain | 0.00 |
| Static bulk modulus (GPa) | 22.4 | ±0.1 | supercell, mesh and strain | 0.1 |
| Cp (J/(g K)) | 0.463 | ±0.011 | supercell, mesh and strain; the expansion's bar | 0.001 |
| Debye temperature of the hot limit, from the mean square frequency (K) | 339 | not calculated | nothing | 0 |

Linear expansion of ordering F3-1213 at 300 K, to first order (10⁻⁶/K)
| Run | Along a | Along b | Along c | Least principal value | Middle | Greatest |
| --- | --- | --- | --- | --- | --- | --- |
| Main | 53.6 | −8.6 | 40.8 | −9.9 | 49.8 | 57.3 |
| Repeated with other settings | 46.7 | −9.8 | 34.6 | −11.8 | 48.0 | 59.4 |

Against temperature
| T (K) | Volume expansion, first order (10⁻⁶/K) | Volume expansion, quasi-harmonic over volume (10⁻⁶/K) | Cp, first order (J/(g K)) | Bulk modulus, quasi-harmonic over volume (GPa) |
| --- | --- | --- | --- | --- |
| 100 | 78.4 | 78.9 | 0.313 | 21.3 |
| 200 | 92.0 | 97.5 | 0.425 | 20.5 |
| 300 | 95.8 | none | 0.463 | none |

Sources of the error bar on the first-order volume expansion of ordering F3-1213, added in quadrature
| Source | Arithmetic | Change (10⁻⁶/K) |
| --- | --- | --- |
| supercell, mesh and strain | 95.61 − 97.19 | −1.58 |
| the two theories | 75.20 − 97.19 | −21.99 |

Sources of the error bar on the first-order volume expansion of ordering F3-88, which adds most to the mean bar, added in quadrature
| Source | Arithmetic | Change (10⁻⁶/K) |
| --- | --- | --- |
| supercell, mesh and strain | 88.30 − 89.50 | −1.20 |
| the two theories | (170.27 − 85.74) × 300/200 | 126.80 |

Limits and warnings
Each error bar is the weighted mean of the orderings' own.
No bar covers anharmonicity beyond the quasi-harmonic level or the functional's error.
The potential has no spins, so magnetic order, its heat capacity and its coupling to the lattice are left out.
In ordering F3-1213 55% of the rms force at 600 K isn't harmonic, so its values at that temperature and above are rough.
For K in ordering F3-1213 40% of the rms force isn't harmonic at 100 K, so that element's motion is rough from there.
In ordering F3-448 52% of the rms force at 600 K isn't harmonic, so its values at that temperature and above are rough.
For K in ordering F3-448 68% of the rms force isn't harmonic at 300 K, so that element's motion is rough from there.
In ordering F3-88 54% of the rms force at 600 K isn't harmonic, so its values at that temperature and above are rough.
For K in ordering F3-88 63% of the rms force isn't harmonic at 300 K, so that element's motion is rough from there.
No separate long-range electric term is added to the phonons, so the splitting of longitudinal from transverse optical modes is missing at Γ and rough near it.
Values above room temperature assume that the phase survives.

Wall time and hardware
The relaxation and the phonons at rest, under strain and at each volume, with their tests, in the learned potential, for ordering F3-1213 (60 atoms in the cell): 23 s on one H100 and 20 CPU cores, both shared with up to five other calculations.
The relaxation and the phonons at rest, under strain and at each volume, with their tests, in the learned potential, for ordering F3-448 (60 atoms in the cell): 90 s on one H100 and 20 CPU cores, both shared with up to five other calculations.
The relaxation and the phonons at rest, under strain and at each volume, with their tests, in the learned potential, for ordering F3-88 (60 atoms in the cell): 75 s on one H100 and 20 CPU cores, both shared with up to five other calculations.
